# More states and competing phases in DFT: BaCaPb4Br2O5

DFT here is VASP in r²SCAN+rVV10.

S7, as DFT relaxed it:
Pc; a 6.935, b 12.282, c 15.447, α 90.0, β 115.6, γ 90.0
Ba 2a 0.931 0.982 0.307
Ba 2a 0.034 0.480 0.274
Ca 2a 0.424 0.993 0.047
Ca 2a 0.492 0.491 0.014
Pb 2a 0.927 0.742 0.150
Pb 2a 0.515 0.706 0.181
Pb 2a 0.462 0.759 0.412
Pb 2a 0.010 0.723 0.436
Pb 2a 0.931 0.205 0.146
Pb 2a 0.523 0.249 0.180
Pb 2a 0.469 0.219 0.418
Pb 2a 0.015 0.266 0.434
Br 2a 0.786 0.987 0.479
Br 2a 0.314 0.973 0.216
Br 2a 0.645 0.499 0.358
Br 2a 0.178 0.485 0.100
O 2a 0.233 0.624 0.401
O 2a 0.722 0.596 0.140
O 2a 0.603 0.819 0.079
O 2a 0.847 0.771 0.278
O 2a 0.251 0.859 0.455
O 2a 0.203 0.121 0.421
O 2a 0.687 0.099 0.159
O 2a 0.637 0.312 0.068
O 2a 0.871 0.284 0.273
O 2a 0.286 0.361 0.434
Ba has 6 Br/O at 2.56–3.50 Å; Ca has 6 Br/O at 2.29–3.12 Å; Pb has 3 or 4 Br/O at 2.21–3.32 Å.

The relaxation of S7 on the coarser k-mesh, printed by the script:
step    energy/eV  volume/Å³  force/(eV/Å)  pressure/GPa  cycles
   1  -1359.81588   1175.209        0.4364         1.206      10
   2  -1359.78615   1198.842        0.4501         0.572      13
   3  -1359.91305   1189.842        0.1921        -0.007      12
   4  -1359.91191   1180.931        0.1669        -0.108      12
   5  -1359.94978   1186.044        0.0171        -0.019      14

VASP's OSZICAR for S7, on the final 4×2×2 k-mesh:
       N       E                     dE             d eps       ncg     rms          rms(c)
DAV:   1    -0.136008686434E+04   -0.13601E+04   -0.10278E+01 10350   0.165E+01    0.284E+00
DAV:   2    -0.136000730836E+04    0.79556E-01   -0.11470E+00 12705   0.587E+00    0.159E+00
DAV:   3    -0.136000283037E+04    0.44780E-02   -0.25107E-01 13125   0.208E+00    0.129E+00
DAV:   4    -0.136000685883E+04   -0.40285E-02   -0.60745E-02 13080   0.163E+00    0.740E-01
DAV:   5    -0.136000447490E+04    0.23839E-02   -0.29673E-02 12075   0.566E-01    0.414E-01
DAV:   6    -0.136000147843E+04    0.29965E-02   -0.10260E-02 14175   0.528E-01    0.126E-01
DAV:   7    -0.136000165486E+04   -0.17643E-03   -0.60517E-03 12840   0.219E-01    0.849E-02
DAV:   8    -0.136000159241E+04    0.62445E-04   -0.38813E-04 10710   0.112E-01    0.464E-02
DAV:   9    -0.136000157371E+04    0.18704E-04   -0.22840E-04 10530   0.561E-02    0.213E-02
DAV:  10    -0.136000156943E+04    0.42767E-05   -0.18017E-05  5730   0.343E-02
   1 F= -.13600016E+04 E0= -.13600016E+04  d E =-.775647E-32

S8, as DFT relaxed it:
P1; a 5.985, b 13.065, c 15.600, α 88.9, β 89.6, γ 89.7
Ba 0.205 0.729 0.704
Ba 0.693 0.781 0.244
Ba 0.313 0.226 0.764
Ba 0.808 0.280 0.262
Ca 0.677 0.922 0.735
Ca 0.177 0.581 0.249
Ca 0.832 0.424 0.754
Ca 0.329 0.085 0.263
Pb 0.218 0.926 0.872
Pb 0.714 0.542 0.118
Pb 0.729 0.718 0.873
Pb 0.215 0.711 0.058
Pb 0.218 0.687 0.445
Pb 0.726 0.823 0.532
Pb 0.717 0.540 0.382
Pb 0.218 0.990 0.611
Pb 0.282 0.483 0.882
Pb 0.785 0.050 0.128
Pb 0.783 0.311 0.953
Pb 0.284 0.194 0.066
Pb 0.277 0.198 0.458
Pb 0.781 0.319 0.560
Pb 0.783 0.035 0.392
Pb 0.279 0.463 0.620
Br 0.707 0.838 0.017
Br 0.223 0.901 0.154
Br 0.272 0.900 0.396
Br 0.722 0.617 0.643
Br 0.773 0.112 0.866
Br 0.217 0.406 0.110
Br 0.236 0.402 0.375
Br 0.717 0.115 0.620
O 0.464 0.808 0.817
O 0.183 0.522 0.748
O 0.442 0.648 0.155
O 0.951 0.829 0.814
O 0.961 0.662 0.150
O 0.697 0.993 0.260
O 0.447 0.648 0.344
O 0.466 0.861 0.622
O 0.961 0.666 0.351
O 0.950 0.874 0.630
O 0.562 0.376 0.855
O 0.301 0.012 0.750
O 0.536 0.178 0.162
O 0.049 0.352 0.864
O 0.058 0.155 0.169
O 0.786 0.487 0.251
O 0.542 0.165 0.368
O 0.553 0.361 0.664
O 0.053 0.145 0.359
O 0.041 0.335 0.655
Ba has 7 to 9 Br/O at 2.59–3.88 Å; Ca has 6 or 7 Br/O at 2.26–3.30 Å; Pb has 3 or 5 Br/O at 2.14–3.34 Å.

The relaxation of S8 on the coarser k-mesh, printed by the script:
step    energy/eV  volume/Å³  force/(eV/Å)  pressure/GPa  cycles
   1  -1359.70842   1204.491        0.4364         1.088      10
   2  -1359.72531   1222.916        0.4541         0.767      13
   3  -1359.81106    1223.49          0.06        -0.038      14
   4  -1359.81172   1219.592        0.0304         0.028      14

VASP's OSZICAR for S8, on the final 4×2×2 k-mesh:
       N       E                     dE             d eps       ncg     rms          rms(c)
DAV:   1    -0.135991266788E+04   -0.13599E+04   -0.10268E+01 10545   0.167E+01    0.274E+00
DAV:   2    -0.135990569373E+04    0.69742E-02   -0.11106E+00 13095   0.476E+00    0.157E+00
DAV:   3    -0.135989315655E+04    0.12537E-01   -0.14901E-01 13155   0.162E+00    0.121E+00
DAV:   4    -0.135989350633E+04   -0.34978E-03   -0.28801E-02 13410   0.115E+00    0.617E-01
DAV:   5    -0.135989292044E+04    0.58589E-03   -0.21537E-02 11940   0.449E-01    0.227E-01
DAV:   6    -0.135989218826E+04    0.73217E-03   -0.54024E-03 13665   0.353E-01    0.794E-02
DAV:   7    -0.135989229356E+04   -0.10530E-03   -0.21495E-03 12240   0.126E-01    0.573E-02
DAV:   8    -0.135989225521E+04    0.38350E-04   -0.12445E-04  9960   0.745E-02    0.269E-02
DAV:   9    -0.135989224897E+04    0.62393E-05   -0.11367E-04  9525   0.386E-02
   1 F= -.13598922E+04 E0= -.13598922E+04  d E =-.350574E-64

S9, as DFT relaxed it:
P1; a 6.000, b 6.525, c 31.102, α 84.9, β 85.4, γ 87.7
Ba 0.626 0.606 0.890
Ba 0.774 0.392 0.619
Ba 0.358 0.429 0.373
Ba 0.974 0.595 0.131
Ca 0.087 0.050 0.876
Ca 0.313 0.000 0.618
Ca 0.818 0.822 0.372
Ca 0.517 0.203 0.129
Pb 0.669 0.141 0.811
Pb 0.759 0.881 0.685
Pb 0.959 0.612 0.789
Pb 0.231 0.186 0.717
Pb 0.309 0.270 0.519
Pb 0.031 0.772 0.980
Pb 0.813 0.943 0.551
Pb 0.520 0.087 0.941
Pb 0.373 0.934 0.305
Pb 0.961 0.081 0.196
Pb 0.903 0.631 0.274
Pb 0.429 0.389 0.228
Pb 0.512 0.473 0.031
Pb 0.822 0.555 0.471
Pb 0.016 0.150 0.063
Pb 0.317 0.885 0.438
Br 0.430 0.677 0.795
Br 0.247 0.602 0.676
Br 0.306 0.675 0.552
Br 0.019 0.357 0.949
Br 0.883 0.206 0.310
Br 0.445 0.804 0.184
Br 0.515 0.892 0.057
Br 0.828 0.160 0.434
O 0.904 0.345 0.840
O 0.460 0.153 0.871
O 0.022 0.114 0.667
O 0.886 0.857 0.834
O 0.506 0.134 0.670
O 0.728 0.808 0.618
O 0.061 0.162 0.570
O 0.301 0.833 0.931
O 0.547 0.183 0.567
O 0.820 0.883 0.929
O 0.111 0.702 0.324
O 0.403 0.014 0.371
O 0.223 0.312 0.178
O 0.626 0.682 0.321
O 0.707 0.334 0.182
O 0.926 0.011 0.129
O 0.263 0.370 0.082
O 0.070 0.664 0.421
O 0.749 0.391 0.078
O 0.583 0.645 0.424
Ba has 6 or 7 Br/O at 2.62–3.82 Å; Ca has 6 or 7 Br/O at 2.31–3.16 Å; Pb has 3 or 4 Br/O at 2.15–3.18 Å.

The relaxation of S9 on the coarser k-mesh, printed by the script:
step    energy/eV  volume/Å³  force/(eV/Å)  pressure/GPa  cycles
   1  -1359.61595   1190.241         0.389         1.123      10
   2  -1359.62758   1206.639        0.3749         0.846      12
   3  -1359.71122   1208.101        0.2404         0.417      14
   4  -1359.73817   1200.599        0.0573         0.067      13
   5  -1359.74157   1206.073        0.0506        -0.037      15
   6  -1359.74514   1208.215        0.0178          0.05      12
   7  -1359.83079   1208.215        0.1272        -0.028      10
   8   -1359.8139   1191.801        0.1294         0.277      11
   9  -1359.84648   1207.563        0.0447        -0.002      12
  10  -1359.84872   1208.181        0.0165        -0.005      12

VASP's OSZICAR for S9, on the final 4×4×1 k-mesh:
       N       E                     dE             d eps       ncg     rms          rms(c)
DAV:   1    -0.135987316646E+04   -0.13599E+04   -0.10231E+01  8805   0.167E+01    0.270E+00
DAV:   2    -0.135986230444E+04    0.10862E-01   -0.11102E+00 10935   0.474E+00    0.163E+00
DAV:   3    -0.135985003506E+04    0.12269E-01   -0.13373E-01 10815   0.152E+00    0.124E+00
DAV:   4    -0.135985015226E+04   -0.11719E-03   -0.29414E-02 11175   0.118E+00    0.591E-01
DAV:   5    -0.135984923058E+04    0.92168E-03   -0.20951E-02  9975   0.447E-01    0.216E-01
DAV:   6    -0.135984865913E+04    0.57145E-03   -0.60944E-03 11430   0.353E-01    0.751E-02
DAV:   7    -0.135984874812E+04   -0.88989E-04   -0.16729E-03 10020   0.115E-01    0.527E-02
DAV:   8    -0.135984871543E+04    0.32689E-04   -0.89936E-05  7530   0.638E-02    0.264E-02
DAV:   9    -0.135984870921E+04    0.62203E-05   -0.10267E-04  7665   0.376E-02
   1 F= -.13598487E+04 E0= -.13598487E+04  d E =-.655683E-93

S10, as DFT relaxed it:
Pc; a 7.762, b 12.255, c 13.852, α 90.0, β 115.6, γ 90.0
Ba 2a 0.387 0.987 0.544
Ba 2a 0.459 0.519 0.989
Ca 2a 0.907 0.995 0.797
Ca 2a 0.975 0.494 0.762
Pb 2a 0.716 0.208 0.542
Pb 2a 0.648 0.251 0.747
Pb 2a 0.178 0.242 0.777
Pb 2a 0.130 0.276 0.002
Pb 2a 0.698 0.747 0.546
Pb 2a 0.636 0.708 0.751
Pb 2a 0.162 0.783 0.772
Pb 2a 0.140 0.730 0.002
Br 2a 0.039 0.013 0.612
Br 2a 0.559 0.995 0.847
Br 2a 0.291 0.508 0.686
Br 2a 0.808 0.492 0.920
O 2a 0.201 0.377 0.892
O 2a 0.874 0.315 0.691
O 2a 0.689 0.102 0.664
O 2a 0.462 0.286 0.572
O 2a 0.097 0.140 0.883
O 2a 0.157 0.877 0.907
O 2a 0.839 0.822 0.708
O 2a 0.722 0.600 0.647
O 2a 0.441 0.775 0.586
O 2a 0.141 0.638 0.865
Ba has 6 Br/O at 2.55–3.53 Å; Ca has 6 Br/O at 2.29–3.16 Å; Pb has 3 or 4 Br/O at 2.21–3.40 Å.

The relaxation of S10 on the coarser k-mesh, printed by the script:
step    energy/eV  volume/Å³  force/(eV/Å)  pressure/GPa  cycles
   1  -1359.69948   1174.239        0.4272         1.212      11
   2  -1359.69618   1197.869        0.4134         0.544      14
   3   -1359.8238   1184.144        0.0498         0.007      12
   4   -1359.8299   1187.889        0.0329        -0.061      13

VASP's OSZICAR for S10, on the final 3×2×2 k-mesh:
       N       E                     dE             d eps       ncg     rms          rms(c)
DAV:   1    -0.135996329099E+04   -0.13600E+04   -0.10277E+01  6890   0.165E+01    0.269E+00
DAV:   2    -0.135993207846E+04    0.31213E-01   -0.11028E+00  8690   0.527E+00    0.174E+00
DAV:   3    -0.135992235088E+04    0.97276E-02   -0.17226E-01  8630   0.184E+00    0.129E+00
DAV:   4    -0.135992347270E+04   -0.11218E-02   -0.31736E-02  8810   0.128E+00    0.644E-01
DAV:   5    -0.135992215360E+04    0.13191E-02   -0.22225E-02  7960   0.490E-01    0.242E-01
DAV:   6    -0.135992140591E+04    0.74770E-03   -0.57792E-03  9090   0.372E-01    0.891E-02
DAV:   7    -0.135992149170E+04   -0.85798E-04   -0.23634E-03  7540   0.145E-01    0.625E-02
DAV:   8    -0.135992144941E+04    0.42299E-04   -0.19687E-04  7800   0.886E-02    0.316E-02
DAV:   9    -0.135992144189E+04    0.75180E-05   -0.14067E-04  6240   0.448E-02
   1 F= -.13599214E+04 E0= -.13599214E+04  d E =-.375266E-22

S13, as DFT relaxed it:
P1; a 5.975, b 13.096, c 15.632, α 91.2, β 90.2, γ 91.0
Ba 0.201 0.276 0.246
Ba 0.792 0.722 0.734
Ba 0.316 0.775 0.230
Ba 0.750 0.226 0.789
Ca 0.679 0.076 0.243
Ca 0.331 0.922 0.741
Ca 0.829 0.580 0.227
Ca 0.281 0.420 0.760
Pb 0.216 0.039 0.374
Pb 0.783 0.975 0.611
Pb 0.723 0.206 0.433
Pb 0.278 0.805 0.543
Pb 0.276 0.816 0.935
Pb 0.726 0.181 0.047
Pb 0.785 0.963 0.874
Pb 0.218 0.033 0.110
Pb 0.281 0.544 0.361
Pb 0.752 0.425 0.625
Pb 0.783 0.688 0.424
Pb 0.236 0.216 0.622
Pb 0.241 0.318 0.962
Pb 0.782 0.695 0.033
Pb 0.749 0.485 0.887
Pb 0.281 0.532 0.097
Br 0.741 0.401 0.345
Br 0.227 0.603 0.622
Br 0.235 0.614 0.866
Br 0.763 0.392 0.102
Br 0.714 0.900 0.381
Br 0.246 0.114 0.852
Br 0.228 0.330 0.476
Br 0.731 0.898 0.115
O 0.948 0.144 0.335
O 0.199 0.489 0.229
O 0.060 0.872 0.640
O 0.468 0.159 0.340
O 0.544 0.844 0.634
O 0.701 0.512 0.748
O 0.050 0.858 0.832
O 0.954 0.142 0.147
O 0.538 0.837 0.841
O 0.467 0.159 0.140
O 0.039 0.673 0.329
O 0.286 0.982 0.242
O 0.011 0.323 0.682
O 0.560 0.649 0.320
O 0.498 0.311 0.677
O 0.694 0.019 0.744
O 0.014 0.370 0.866
O 0.046 0.661 0.122
O 0.496 0.359 0.871
O 0.557 0.640 0.130
Ba has 7 or 8 Br/O at 2.59–3.80 Å; Ca has 6 or 7 Br/O at 2.26–3.28 Å; Pb has 3 Br/O at 2.15–3.15 Å.

The relaxation of S13 on the coarser k-mesh, printed by the script:
step    energy/eV  volume/Å³  force/(eV/Å)  pressure/GPa  cycles
   1  -1359.61025   1204.278        0.4384         1.089      10
   2  -1359.62792   1223.799        0.4312         0.723      13
   3  -1359.71351   1222.737        0.0351         0.007      12

VASP's OSZICAR for S13, on the final 4×2×2 k-mesh:
       N       E                     dE             d eps       ncg     rms          rms(c)
DAV:   1    -0.135981510758E+04   -0.13598E+04   -0.10240E+01 10515   0.166E+01    0.274E+00
DAV:   2    -0.135980486468E+04    0.10243E-01   -0.11182E+00 13050   0.479E+00    0.155E+00
DAV:   3    -0.135979218911E+04    0.12676E-01   -0.15593E-01 13155   0.164E+00    0.121E+00
DAV:   4    -0.135979261119E+04   -0.42209E-03   -0.30134E-02 13395   0.118E+00    0.634E-01
DAV:   5    -0.135979212259E+04    0.48860E-03   -0.22438E-02 11955   0.472E-01    0.242E-01
DAV:   6    -0.135979122891E+04    0.89368E-03   -0.54713E-03 13800   0.370E-01    0.842E-02
DAV:   7    -0.135979134799E+04   -0.11907E-03   -0.25657E-03 12210   0.137E-01    0.619E-02
DAV:   8    -0.135979130208E+04    0.45911E-04   -0.16298E-04 10170   0.839E-02    0.276E-02
DAV:   9    -0.135979129658E+04    0.54916E-05   -0.12890E-04  9510   0.408E-02
   1 F= -.13597913E+04 E0= -.13597913E+04  d E =-.287273E-64

S14, as DFT relaxed it:
P1; a 6.936, b 12.241, c 13.954, α 91.0, β 90.5, γ 90.2
Ba 0.553 0.658 0.840
Ba 0.390 0.161 0.805
Ba 0.328 0.689 0.100
Ba 0.876 0.194 0.307
Ca 0.799 0.668 0.582
Ca 0.685 0.163 0.547
Ca 0.023 0.694 0.360
Ca 0.176 0.188 0.051
Pb 0.380 0.881 0.678
Pb 0.820 0.929 0.710
Pb 0.107 0.438 0.949
Pb 0.585 0.399 0.969
Pb 0.391 0.420 0.683
Pb 0.832 0.379 0.712
Pb 0.114 0.897 0.943
Pb 0.581 0.954 0.961
Pb 0.885 0.924 0.185
Pb 0.322 0.976 0.216
Pb 0.618 0.458 0.453
Pb 0.085 0.409 0.468
Pb 0.876 0.477 0.195
Pb 0.313 0.427 0.226
Pb 0.617 0.909 0.444
Pb 0.094 0.946 0.462
Br 0.084 0.157 0.628
Br 0.334 0.685 0.508
Br 0.874 0.179 0.889
Br 0.062 0.650 0.755
Br 0.572 0.193 0.131
Br 0.836 0.665 0.028
Br 0.383 0.173 0.390
Br 0.631 0.699 0.278
O 0.644 0.498 0.613
O 0.368 0.536 0.978
O 0.322 0.300 0.937
O 0.637 0.776 0.690
O 0.599 0.444 0.811
O 0.596 0.986 0.598
O 0.303 0.044 0.962
O 0.390 0.807 0.943
O 0.580 0.272 0.670
O 0.565 0.970 0.801
O 0.076 0.082 0.182
O 0.891 0.555 0.451
O 0.811 0.315 0.472
O 0.098 0.378 0.106
O 0.063 0.377 0.310
O 0.126 0.583 0.230
O 0.835 0.044 0.430
O 0.875 0.809 0.483
O 0.137 0.872 0.102
O 0.096 0.879 0.305
Ba has 6 Br/O at 2.53–3.63 Å; Ca has 5 or 6 Br/O at 2.28–3.06 Å; Pb has 3 or 4 Br/O at 2.20–3.31 Å.

The relaxation of S14 on the coarser k-mesh, printed by the script:
step    energy/eV  volume/Å³  force/(eV/Å)  pressure/GPa  cycles
   1  -1359.69066   1171.369        0.4379         1.212      11
   2  -1359.68766   1194.945        0.4133         0.543      14
   3  -1359.81095   1182.476        0.0586             0      12
   4  -1359.80527   1184.888        0.1141         -0.06      12
   5  -1359.81837   1184.556        0.0213        -0.008      14

VASP's OSZICAR for S14, on the final 4×2×2 k-mesh:
       N       E                     dE             d eps       ncg     rms          rms(c)
DAV:   1    -0.135994611947E+04   -0.13599E+04   -0.10215E+01 10455   0.163E+01    0.284E+00
DAV:   2    -0.135986635887E+04    0.79761E-01   -0.11179E+00 12870   0.544E+00    0.164E+00
DAV:   3    -0.135986047778E+04    0.58811E-02   -0.22280E-01 12945   0.193E+00    0.128E+00
DAV:   4    -0.135986399792E+04   -0.35201E-02   -0.51739E-02 13215   0.155E+00    0.692E-01
DAV:   5    -0.135986140005E+04    0.25979E-02   -0.27196E-02 12015   0.545E-01    0.334E-01
DAV:   6    -0.135985961075E+04    0.17893E-02   -0.90083E-03 13980   0.467E-01    0.104E-01
DAV:   7    -0.135985973071E+04   -0.11996E-03   -0.38653E-03 12720   0.188E-01    0.712E-02
DAV:   8    -0.135985968327E+04    0.47436E-04   -0.27187E-04 11085   0.105E-01    0.370E-02
DAV:   9    -0.135985967305E+04    0.10226E-04   -0.17720E-04 10230   0.528E-02    0.173E-02
DAV:  10    -0.135985966979E+04    0.32595E-05   -0.14497E-05  5475   0.300E-02
   1 F= -.13598597E+04 E0= -.13598597E+04  d E =-.257138E-23

S18, as DFT relaxed it:
Pm; a 6.912, b 12.395, c 13.852, α 90.0, β 91.5, γ 90.0
Ba 1b 0.773 0.500 0.832
Ba 1b 0.097 0.500 0.551
Ba 1a 0.107 0.000 0.291
Ba 1b 0.351 0.500 0.310
Ca 1a 0.451 0.000 0.989
Ca 1b 0.532 0.500 0.066
Ca 1a 0.687 0.000 0.768
Ca 1a 0.926 0.000 0.540
Pb 2c 0.839 0.228 0.933
Pb 2c 0.643 0.263 0.659
Pb 2c 0.087 0.219 0.690
Pb 2c 0.364 0.259 0.917
Pb 2c 0.345 0.787 0.432
Pb 2c 0.138 0.730 0.151
Pb 2c 0.577 0.781 0.183
Pb 2c 0.876 0.723 0.419
Br 1b 0.100 0.500 0.004
Br 1b 0.305 0.500 0.760
Br 1a 0.644 0.000 0.369
Br 1a 0.828 0.000 0.095
Br 1b 0.581 0.500 0.519
Br 1b 0.830 0.500 0.239
Br 1a 0.097 0.000 0.858
Br 1a 0.362 0.000 0.618
O 2c 0.585 0.129 0.882
O 2c 0.617 0.361 0.959
O 2c 0.828 0.116 0.660
O 2c 0.906 0.318 0.579
O 2c 0.861 0.300 0.783
O 2c 0.156 0.640 0.410
O 2c 0.063 0.870 0.443
O 2c 0.398 0.630 0.165
O 2c 0.359 0.833 0.063
O 2c 0.313 0.821 0.270
Ba has 6 or 7 Br/O at 2.61–3.71 Å; Ca has 6 Br/O at 2.31–3.18 Å; Pb has 3 O at 2.19–2.36 Å.

The relaxation of S18 on the coarser k-mesh, printed by the script:
step    energy/eV  volume/Å³  force/(eV/Å)  pressure/GPa  cycles
   1  -1359.60825   1173.747        0.4608         1.224      10
   2  -1359.59484    1197.36        0.4278         0.606      13
   3  -1359.72291   1185.649        0.0532        -0.025      12
   4   -1359.7271   1187.535         0.041        -0.069      14
   5  -1359.73099   1186.303        0.0094         0.009      12

VASP's OSZICAR for S18, on the final 4×2×2 k-mesh:
       N       E                     dE             d eps       ncg     rms          rms(c)
DAV:   1    -0.135990679216E+04   -0.13599E+04   -0.10409E+01 10425   0.164E+01    0.309E+00
DAV:   2    -0.135977188512E+04    0.13491E+00   -0.12024E+00 12525   0.613E+00    0.159E+00
DAV:   3    -0.135977063178E+04    0.12533E-02   -0.30004E-01 13065   0.215E+00    0.136E+00
DAV:   4    -0.135977627620E+04   -0.56444E-02   -0.82859E-02 13080   0.190E+00    0.791E-01
DAV:   5    -0.135977304646E+04    0.32297E-02   -0.33003E-02 11790   0.608E-01    0.486E-01
DAV:   6    -0.135976852617E+04    0.45203E-02   -0.15237E-02 14130   0.627E-01    0.124E-01
DAV:   7    -0.135976885413E+04   -0.32796E-03   -0.76338E-03 12495   0.249E-01    0.977E-02
DAV:   8    -0.135976877887E+04    0.75262E-04   -0.49620E-04 10860   0.125E-01    0.575E-02
DAV:   9    -0.135976874353E+04    0.35340E-04   -0.30102E-04 10410   0.707E-02    0.237E-02
DAV:  10    -0.135976874187E+04    0.16607E-05   -0.51284E-05  6885   0.376E-02
   1 F= -.13597687E+04 E0= -.13597687E+04  d E =-.439928E-27

S24, as DFT relaxed it:
P1; a 5.973, b 13.284, c 15.108, α 90.6, β 90.8, γ 90.4
Ba 0.767 0.720 0.234
Ba 0.299 0.760 0.748
Ba 0.664 0.243 0.263
Ba 0.146 0.261 0.733
Ca 0.365 0.944 0.252
Ca 0.817 0.562 0.744
Ca 0.143 0.439 0.257
Ca 0.622 0.069 0.733
Pb 0.801 0.983 0.122
Pb 0.277 0.522 0.880
Pb 0.254 0.828 0.059
Pb 0.775 0.679 0.947
Pb 0.781 0.685 0.549
Pb 0.425 0.854 0.478
Pb 0.279 0.521 0.609
Pb 0.858 0.950 0.367
Pb 0.687 0.464 0.113
Pb 0.175 0.025 0.869
Pb 0.186 0.312 0.054
Pb 0.688 0.179 0.935
Pb 0.659 0.161 0.524
Pb 0.187 0.323 0.458
Pb 0.158 0.022 0.602
Pb 0.683 0.487 0.389
Br 0.233 0.618 0.123
Br 0.671 0.891 0.902
Br 0.769 0.865 0.665
Br 0.187 0.642 0.378
Br 0.299 0.104 0.106
Br 0.759 0.385 0.874
Br 0.745 0.386 0.613
Br 0.191 0.136 0.349
O 0.700 0.034 0.258
O 0.765 0.524 0.248
O 0.548 0.629 0.843
O 0.542 0.858 0.142
O 0.033 0.650 0.852
O 0.272 0.972 0.735
O 0.546 0.630 0.647
O 0.561 0.842 0.344
O 0.038 0.645 0.641
O 0.054 0.873 0.178
O 0.412 0.366 0.158
O 0.627 0.995 0.472
O 0.416 0.153 0.842
O 0.931 0.342 0.151
O 0.904 0.130 0.829
O 0.195 0.471 0.744
O 0.405 0.147 0.625
O 0.413 0.379 0.356
O 0.892 0.126 0.634
O 0.926 0.365 0.364
Ba has 6 to 8 Br/O at 2.62–3.69 Å; Ca has 6 or 7 Br/O at 2.27–3.25 Å; Pb has 2 to 4 Br/O at 2.12–3.39 Å.

The relaxation of S24 on the coarser k-mesh, printed by the script:
step    energy/eV  volume/Å³  force/(eV/Å)  pressure/GPa  cycles
   1  -1359.48182   1180.067        0.4036          1.15      10
   2  -1359.50349   1198.621        0.3843         0.771      14
   3   -1359.5904   1200.071        0.0481        -0.036      14
   4  -1359.59267   1198.537        0.0173         0.008      12

VASP's OSZICAR for S24, on the final 4×2×2 k-mesh:
       N       E                     dE             d eps       ncg     rms          rms(c)
DAV:   1    -0.135973743229E+04   -0.13597E+04   -0.10139E+01 10575   0.164E+01    0.280E+00
DAV:   2    -0.135971136854E+04    0.26064E-01   -0.11312E+00 13125   0.503E+00    0.156E+00
DAV:   3    -0.135970064905E+04    0.10719E-01   -0.16375E-01 12945   0.170E+00    0.123E+00
DAV:   4    -0.135970156649E+04   -0.91744E-03   -0.34141E-02 13260   0.125E+00    0.625E-01
DAV:   5    -0.135970072175E+04    0.84474E-03   -0.24098E-02 11895   0.469E-01    0.255E-01
DAV:   6    -0.135969969758E+04    0.10242E-02   -0.63167E-03 13590   0.391E-01    0.853E-02
DAV:   7    -0.135969982803E+04   -0.13044E-03   -0.26064E-03 12210   0.138E-01    0.600E-02
DAV:   8    -0.135969979216E+04    0.35865E-04   -0.16257E-04 10515   0.784E-02    0.288E-02
DAV:   9    -0.135969978479E+04    0.73727E-05   -0.11314E-04  9255   0.414E-02
   1 F= -.13596998E+04 E0= -.13596998E+04  d E =-.161784E-65

S28, as DFT relaxed it:
P1; a 7.248, b 8.086, c 11.966, α 71.1, β 85.9, γ 70.2
Ba 0.623 0.749 0.127
Ba 0.836 0.323 0.702
Ca 0.994 0.003 0.509
Ca 0.972 0.007 0.995
Pb 0.547 0.805 0.496
Pb 0.216 0.148 0.205
Pb 0.138 0.738 0.268
Pb 0.703 0.118 0.259
Pb 0.262 0.860 0.766
Pb 0.377 0.235 0.857
Pb 0.722 0.879 0.776
Pb 0.415 0.251 0.508
Br 0.106 0.596 0.610
Br 0.839 0.415 0.402
Br 0.118 0.622 0.008
Br 0.744 0.400 0.963
O 0.296 0.010 0.560
O 0.038 0.994 0.326
O 0.851 0.893 0.176
O 0.243 0.940 0.115
O 0.491 0.933 0.304
O 0.162 0.103 0.833
O 0.670 0.992 0.926
O 0.683 0.021 0.473
O 0.954 0.991 0.701
O 0.534 0.190 0.689
Ba has 5 or 6 Br/O at 2.52–3.56 Å; Ca has 6 Br/O at 2.22–2.98 Å; Pb has 3 or 4 Br/O at 2.17–3.24 Å.

The relaxation of S28 on the coarser k-mesh, printed by the script:
step   energy/eV  volume/Å³  force/(eV/Å)  pressure/GPa  cycles
   1  -679.87823    617.389        0.4553         1.064      12
   2  -679.88051    629.787        0.4431         0.553      15
   3  -679.93019    625.536        0.0707        -0.026      12
   4  -679.92587    621.879        0.0981         0.007      12
   5  -679.93384    623.839        0.0275         0.012      15

VASP's OSZICAR for S28, on the final 4×3×2 k-mesh:
       N       E                     dE             d eps       ncg     rms          rms(c)
DAV:   1    -0.680035889231E+03   -0.68004E+03   -0.50404E+00  6176   0.165E+01    0.241E+00
DAV:   2    -0.679937026090E+03    0.98863E-01   -0.67488E-01  7256   0.753E+00    0.112E+00
DAV:   3    -0.679940097608E+03   -0.30715E-02   -0.20029E-01  7808   0.240E+00    0.102E+00
DAV:   4    -0.679942135741E+03   -0.20381E-02   -0.48987E-02  7824   0.203E+00    0.549E-01
DAV:   5    -0.679939782786E+03    0.23530E-02   -0.17540E-02  7072   0.655E-01    0.283E-01
DAV:   6    -0.679938410567E+03    0.13722E-02   -0.59189E-03  8112   0.528E-01    0.826E-02
DAV:   7    -0.679938570089E+03   -0.15952E-03   -0.32601E-03  7440   0.229E-01    0.756E-02
DAV:   8    -0.679938516979E+03    0.53111E-04   -0.27828E-04  6752   0.136E-01    0.457E-02
DAV:   9    -0.679938509673E+03    0.73053E-05   -0.31982E-04  6680   0.937E-02    0.271E-02
DAV:  10    -0.679938499497E+03    0.10176E-04   -0.33950E-05  5000   0.489E-02    0.133E-02
DAV:  11    -0.679938499413E+03    0.83448E-07   -0.29897E-05  4872   0.317E-02
   1 F= -.67993850E+03 E0= -.67993850E+03  d E =-.113801E-25

S29, as DFT relaxed it:
P1; a 7.334, b 12.360, c 14.574, α 105.8, β 99.2, γ 95.9
Ba 0.999 0.875 0.384
Ba 0.495 0.130 0.142
Ba 0.506 0.855 0.867
Ba 0.989 0.119 0.632
Ca 0.000 0.489 0.001
Ca 0.508 0.991 0.501
Ca 0.492 0.494 0.502
Ca 0.000 0.989 0.004
Pb 0.925 0.511 0.388
Pb 0.313 0.776 0.074
Pb 0.486 0.719 0.345
Pb 0.778 0.726 0.055
Pb 0.712 0.258 0.453
Pb 0.979 0.245 0.144
Pb 0.172 0.212 0.423
Pb 0.563 0.473 0.116
Pb 0.439 0.505 0.887
Pb 0.810 0.774 0.577
Pb 0.018 0.735 0.862
Pb 0.275 0.728 0.548
Pb 0.221 0.252 0.951
Pb 0.457 0.244 0.637
Pb 0.686 0.202 0.930
Pb 0.058 0.475 0.616
Br 0.412 0.374 0.290
Br 0.094 0.614 0.216
Br 0.612 0.977 0.304
Br 0.094 0.984 0.204
Br 0.906 0.365 0.792
Br 0.567 0.614 0.711
Br 0.913 0.993 0.804
Br 0.391 0.000 0.699
O 0.302 0.453 0.005
O 0.539 0.669 0.480
O 0.320 0.822 0.431
O 0.243 0.884 0.973
O 0.961 0.699 0.455
O 0.184 0.162 0.067
O 0.754 0.094 0.032
O 0.188 0.527 0.496
O 0.955 0.311 0.016
O 0.537 0.288 0.049
O 0.796 0.460 0.508
O 0.044 0.668 0.990
O 0.815 0.818 0.941
O 0.788 0.919 0.517
O 0.464 0.691 0.956
O 0.672 0.167 0.568
O 0.242 0.090 0.507
O 0.699 0.526 0.999
O 0.442 0.316 0.512
O 0.027 0.289 0.546
Ba has 5 to 7 Br/O at 2.49–3.55 Å; Ca has 6 Br/O at 2.24–3.12 Å; Pb has 3 to 5 Br/O at 2.15–3.41 Å.

The relaxation of S29 on the coarser k-mesh, printed by the script:
step    energy/eV  volume/Å³  force/(eV/Å)  pressure/GPa  cycles
   1  -1359.77571   1229.518        0.4416         1.064      11
   2  -1359.77377   1248.325        0.4496         0.698      12
   3  -1359.88553   1243.139        0.1019        -0.064      13
   4  -1359.89101   1240.286        0.0829        -0.049      12
   5  -1359.89743   1239.921        0.0156         0.022      14

VASP's OSZICAR for S29, on the final 3×2×2 k-mesh:
       N       E                     dE             d eps       ncg     rms          rms(c)
DAV:   1    -0.135999183031E+04   -0.13600E+04   -0.10244E+01  6800   0.164E+01    0.284E+00
DAV:   2    -0.135993850854E+04    0.53322E-01   -0.12146E+00  8660   0.592E+00    0.173E+00
DAV:   3    -0.135993186990E+04    0.66386E-02   -0.21634E-01  8730   0.196E+00    0.136E+00
DAV:   4    -0.135993528574E+04   -0.34158E-02   -0.47599E-02  8870   0.151E+00    0.727E-01
DAV:   5    -0.135993242234E+04    0.28634E-02   -0.31045E-02  7810   0.569E-01    0.332E-01
DAV:   6    -0.135993091511E+04    0.15072E-02   -0.77827E-03  9080   0.408E-01    0.128E-01
DAV:   7    -0.135993089662E+04    0.18495E-04   -0.37893E-03  8100   0.186E-01    0.652E-02
DAV:   8    -0.135993090316E+04   -0.65391E-05   -0.26453E-04  7620   0.835E-02    0.421E-02
DAV:   9    -0.135993087858E+04    0.24579E-04   -0.12763E-04  6160   0.575E-02    0.169E-02
DAV:  10    -0.135993087724E+04    0.13424E-05   -0.27826E-05  3950   0.330E-02
   1 F= -.13599309E+04 E0= -.13599309E+04  d E =-.104621E-19

S37, as DFT relaxed it:
P1; a 7.344, b 7.578, c 12.251, α 72.1, β 84.8, γ 72.1
Ba 0.402 0.124 0.127
Ba 0.661 0.861 0.882
Ca 0.026 0.495 0.505
Ca 0.995 0.008 0.012
Pb 0.480 0.740 0.490
Pb 0.780 0.634 0.223
Pb 0.889 0.032 0.291
Pb 0.290 0.644 0.266
Pb 0.757 0.364 0.741
Pb 0.186 0.973 0.761
Pb 0.269 0.365 0.791
Pb 0.568 0.248 0.525
Br 0.908 0.803 0.623
Br 0.165 0.194 0.383
Br 0.721 0.382 0.028
Br 0.151 0.598 0.011
O 0.728 0.450 0.538
O 0.966 0.713 0.328
O 0.129 0.972 0.179
O 0.727 0.906 0.080
O 0.514 0.799 0.302
O 0.902 0.047 0.833
O 0.280 0.069 0.913
O 0.325 0.539 0.469
O 0.088 0.294 0.684
O 0.531 0.205 0.712
Ba has 6 or 7 Br/O at 2.51–3.59 Å; Ca has 6 Br/O at 2.24–2.98 Å; Pb has 3 to 5 Br/O at 2.15–3.51 Å.

The relaxation of S37 on the coarser k-mesh, printed by the script:
step   energy/eV  volume/Å³  force/(eV/Å)  pressure/GPa  cycles
   1  -679.88202    610.179        0.4437         1.066      12
   2  -679.87397    622.425          0.47          0.56      14
   3  -679.93194    618.424        0.0909        -0.094      13
   4  -679.93375     616.99        0.0919        -0.083      12
   5  -679.93827    617.141        0.0398         0.068      11

VASP's OSZICAR for S37, on the final 4×4×2 k-mesh:
       N       E                     dE             d eps       ncg     rms          rms(c)
DAV:   1    -0.680015777160E+03   -0.68002E+03   -0.49908E+00  8792   0.161E+01    0.221E+00
DAV:   2    -0.679952011041E+03    0.63766E-01   -0.62009E-01 10696   0.636E+00    0.111E+00
DAV:   3    -0.679953057000E+03   -0.10460E-02   -0.14720E-01 11160   0.209E+00    0.976E-01
DAV:   4    -0.679956101110E+03   -0.30441E-02   -0.40142E-02 11176   0.182E+00    0.538E-01
DAV:   5    -0.679953669743E+03    0.24314E-02   -0.16840E-02 10072   0.614E-01    0.309E-01
DAV:   6    -0.679952073324E+03    0.15964E-02   -0.68684E-03 12016   0.529E-01    0.773E-02
DAV:   7    -0.679952206205E+03   -0.13288E-03   -0.26459E-03 10304   0.200E-01    0.549E-02
DAV:   8    -0.679952191179E+03    0.15026E-04   -0.20219E-04  9864   0.109E-01    0.360E-02
DAV:   9    -0.679952178341E+03    0.12837E-04   -0.11206E-04  8296   0.651E-02    0.159E-02
DAV:  10    -0.679952177280E+03    0.10614E-05   -0.18699E-05  5736   0.324E-02
   1 F= -.67995218E+03 E0= -.67995218E+03  d E =-.225521E-70

BaPb2Br2O2, as DFT relaxed it:
P21/m; a 7.395, b 5.823, c 8.350, α 90.0, β 90.8, γ 90.0
Ba 2e 0.166 0.750 0.751
Pb 2e 0.647 0.750 0.558
Pb 2e 0.446 0.750 0.169
Br 2e 0.084 0.750 0.362
Br 2e 0.805 0.750 0.989
O 4f 0.433 0.495 0.664
Ba has 8 Br/O at 2.58–3.64 Å; Pb has 4 Br/O at 2.18–3.15 Å.

The relaxation of BaPb2Br2O2 on the coarser k-mesh, printed by the script:
step   energy/eV  volume/Å³  force/(eV/Å)  pressure/GPa  cycles
   1  -377.74433    352.408        0.3814         1.166      10
   2  -377.75777    359.497        0.3673         0.528      14
   3  -377.77896    359.219        0.0278         0.077      11
   4  -377.77928    359.546        0.0026          0.01      12

VASP's OSZICAR for BaPb2Br2O2, on the final 4×3×3 k-mesh:
       N       E                     dE             d eps       ncg     rms          rms(c)
DAV:   1    -0.378906544157E+03   -0.37891E+03   -0.98991E+00  4648   0.363E+01    0.674E+00
DAV:   2    -0.377728779873E+03    0.11778E+01   -0.41815E+00  4592   0.245E+01    0.111E+00
DAV:   3    -0.377801093980E+03   -0.72314E-01   -0.10316E+00  4280   0.521E+00    0.105E+00
DAV:   4    -0.377785347706E+03    0.15746E-01   -0.18127E-01  5056   0.357E+00    0.524E-01
DAV:   5    -0.377782169097E+03    0.31786E-02   -0.27594E-02  4272   0.150E+00    0.272E-01
DAV:   6    -0.377782248842E+03   -0.79745E-04   -0.13462E-02  4888   0.836E-01    0.105E-01
DAV:   7    -0.377782208601E+03    0.40241E-04   -0.17906E-03  4144   0.346E-01    0.822E-02
DAV:   8    -0.377782103062E+03    0.10554E-03   -0.40803E-04  4608   0.123E-01    0.253E-02
DAV:   9    -0.377782101861E+03    0.12008E-05   -0.15299E-04  4504   0.830E-02    0.118E-02
DAV:  10    -0.377782103553E+03   -0.16921E-05   -0.11191E-05  2664   0.258E-02
   1 F= -.37778210E+03 E0= -.37778210E+03  d E =-.407666-108

Ba7Pb17O24, as DFT relaxed it:
Pm; a 7.711, b 18.696, c 7.802, α 90.0, β 118.7, γ 90.0
Ba 1a 0.332 0.000 0.631
Ba 2c 0.333 0.336 0.666
Ba 1b 0.667 0.500 0.336
Ba 2c 0.669 0.834 0.343
Ba 1a 0.330 0.000 0.119
Pb 1b 0.658 0.500 0.829
Pb 2c 0.654 0.168 0.842
Pb 1b 0.169 0.500 0.833
Pb 2c 0.167 0.828 0.829
Pb 1b 0.169 0.500 0.350
Pb 2c 0.180 0.828 0.348
Pb 2c 0.822 0.336 0.655
Pb 1a 0.836 0.000 0.648
Pb 2c 0.828 0.334 0.167
Pb 1a 0.811 0.000 0.137
Pb 2c 0.348 0.664 0.173
O 2c 0.606 0.416 0.994
O 2c 0.614 0.752 0.025
O 2c 0.577 0.081 0.987
O 2c 0.336 0.183 0.671
O 1b 0.335 0.500 0.671
O 2c 0.031 0.919 0.633
O 2c 0.981 0.249 0.603
O 2c 0.008 0.416 0.618
O 2c 0.671 0.345 0.336
O 1a 0.694 0.000 0.338
O 2c 0.385 0.583 0.392
O 2c 0.403 0.252 0.388
O 2c 0.387 0.912 0.384
Ba has 5 to 8 O at 2.49–3.12 Å; Pb has 3 O at 2.13–2.22 Å.

The relaxation of Ba7Pb17O24 on the coarser k-mesh, printed by the script:
step    energy/eV  volume/Å³  force/(eV/Å)  pressure/GPa  cycles
   1  -1358.71151   1042.006        0.1888        -1.175       9
   2  -1358.86956   1021.288        0.2214        -0.818      11
   3  -1358.97263   1002.391        0.2224        -0.346      12
   4   -1359.0224    981.523        0.0916         0.188      11
   5  -1359.03683     986.36        0.0496         0.027      13
   6  -1359.02831    991.246        0.0829        -0.151      13
   7  -1359.04028    989.655        0.0338        -0.134      11
   8  -1359.04166    986.973        0.0168         0.033      12

VASP's OSZICAR for Ba7Pb17O24, on the final 4×4×2 k-mesh:
       N       E                     dE             d eps       ncg     rms          rms(c)
DAV:   1    -0.135937735209E+04   -0.13594E+04   -0.10799E+01 16304   0.181E+01    0.358E+00
DAV:   2    -0.135907956502E+04    0.29779E+00   -0.14565E+00 20472   0.721E+00    0.153E+00
DAV:   3    -0.135908606495E+04   -0.64999E-02   -0.29054E-01 20392   0.227E+00    0.108E+00
DAV:   4    -0.135908889438E+04   -0.28294E-02   -0.84735E-02 20832   0.182E+00    0.549E-01
DAV:   5    -0.135908337394E+04    0.55204E-02   -0.27503E-02 20264   0.757E-01    0.140E-01
DAV:   6    -0.135908367516E+04   -0.30121E-03   -0.33459E-03 19832   0.270E-01    0.741E-02
DAV:   7    -0.135908376472E+04   -0.89564E-04   -0.69294E-04 18648   0.121E-01    0.377E-02
DAV:   8    -0.135908374072E+04    0.23999E-04   -0.10662E-04 13240   0.871E-02    0.102E-02
DAV:   9    -0.135908374242E+04   -0.17000E-05   -0.28165E-05  9784   0.331E-02
   1 F= -.13590837E+04 E0= -.13590837E+04  d E =-.797374-101

Ca5PbO6, as DFT relaxed it:
C2/m; a 5.952, b 10.303, c 5.940, α 90.0, β 109.6, γ 90.0
Ca 4h 0.500 0.666 0.500
Ca 4g 0.500 0.833 0.000
Ca 2d 0.500 0.000 0.500
Pb 2a 0.000 0.000 0.000
O 8j 0.738 0.824 0.743
O 4i 0.737 0.000 0.261
Ca has 6 O at 2.31–2.45 Å; Pb has 6 O at 2.54–2.55 Å.

The relaxation of Ca5PbO6 on the coarser k-mesh, printed by the script:
step   energy/eV  volume/Å³  force/(eV/Å)  pressure/GPa  cycles
   1  -183.45201    173.501        0.0728        -1.254      12
   2  -183.46085    171.566         0.007        -0.059      11

VASP's OSZICAR for Ca5PbO6, on the final 4×5×5 k-mesh:
       N       E                     dE             d eps       ncg     rms          rms(c)
DAV:   1    -0.183570963794E+03   -0.18357E+03   -0.27361E+00  6920   0.160E+01    0.293E+00
DAV:   2    -0.183460243214E+03    0.11072E+00   -0.43075E-01  7864   0.767E+00    0.116E+00
DAV:   3    -0.183461622420E+03   -0.13792E-02   -0.66294E-02  7536   0.165E+00    0.131E+00
DAV:   4    -0.183469071298E+03   -0.74489E-02   -0.59837E-02  8104   0.226E+00    0.868E-01
DAV:   5    -0.183461284129E+03    0.77872E-02   -0.18760E-02  7368   0.113E+00    0.342E-01
DAV:   6    -0.183460771729E+03    0.51240E-03   -0.60718E-03  7800   0.557E-01    0.447E-02
DAV:   7    -0.183460784291E+03   -0.12561E-04   -0.21100E-04  6968   0.106E-01    0.544E-02
DAV:   8    -0.183460785552E+03   -0.12616E-05   -0.21953E-05  5952   0.311E-02
   1 F= -.18346079E+03 E0= -.18346079E+03  d E =-.729190E-25

